# More states and competing phases in DFT: CsZnCuF4

DFT here is VASP in r²SCAN+rVV10.

CsCuF3, as DFT relaxed it:
I4/mcm; a 6.272, b 6.272, c 7.949, α 90.0, β 90.0, γ 90.0
Cs 4a 0.000 0.000 0.750
Cu 4d 0.500 0.000 0.000
F 8h 0.290 0.790 0.500
F 4b 0.500 0.000 0.250
Cs has 12 F at 3.00–3.14 Å; Cu has 4 F at 1.86–1.99 Å.

The relaxation of CsCuF3 on the coarser k-mesh, printed by the script:
step   energy/eV  volume/Å³  force/(eV/Å)  pressure/GPa  cycles
   1  -114.22509      158.4        0.2166         0.882      20
   2   -114.2213    155.249        0.2314         1.648      12
   3  -114.24291    157.252        0.0133        -0.104      17
   4  -114.24275    156.345        0.0032         0.074      13

VASP's OSZICAR for CsCuF3, on the final 5×5×5 k-mesh:
       N       E                     dE             d eps       ncg     rms          rms(c)
DAV:   1     0.127352822651E+04    0.12735E+04   -0.40920E+04  4032   0.173E+03
DAV:   2     0.934691749004E+02   -0.11801E+04   -0.11188E+04  6256   0.756E+02
DAV:   3    -0.137094585984E+03   -0.23056E+03   -0.22407E+03  6632   0.307E+02
DAV:   4    -0.148963189061E+03   -0.11869E+02   -0.11651E+02  6400   0.954E+01
DAV:   5    -0.149351182568E+03   -0.38799E+00   -0.38503E+00  6512   0.157E+01
DAV:   6    -0.149365792246E+03   -0.14610E-01   -0.14572E-01  6448   0.320E+00    0.214E+01
DAV:   7    -0.115848063924E+03    0.33518E+02   -0.30896E+01  4976   0.495E+01    0.259E+01
DAV:   8    -0.114805644996E+03    0.10424E+01   -0.55973E+00  6296   0.214E+01    0.203E+01
DAV:   9    -0.114239088927E+03    0.56656E+00   -0.25216E+00  6480   0.161E+01    0.104E+01
DAV:  10    -0.114280963694E+03   -0.41875E-01   -0.11021E+00  7232   0.987E+00    0.302E+00
DAV:  11    -0.114243781342E+03    0.37182E-01   -0.25780E-01  5488   0.803E+00    0.160E+00
DAV:  12    -0.114240527801E+03    0.32535E-02   -0.10643E-01  6648   0.307E+00    0.748E-01
DAV:  13    -0.114241953434E+03   -0.14256E-02   -0.15149E-02  6568   0.118E+00    0.443E-01
DAV:  14    -0.114242404909E+03   -0.45147E-03   -0.13164E-03  5152   0.517E-01    0.316E-01
DAV:  15    -0.114242612133E+03   -0.20722E-03   -0.62969E-04  6992   0.250E-01    0.137E-01
DAV:  16    -0.114242585651E+03    0.26482E-04   -0.14634E-04  6592   0.187E-01    0.684E-02
DAV:  17    -0.114242585745E+03   -0.94165E-07   -0.34474E-05  5360   0.774E-02    0.351E-02
DAV:  18    -0.114242595917E+03   -0.10171E-04   -0.67147E-06  3760   0.351E-02    0.154E-02
DAV:  19    -0.114242596921E+03   -0.10041E-05   -0.49095E-06  3176   0.277E-02
   1 F= -.11424260E+03 E0= -.11424260E+03  d E =-.428701E-12  mag=     2.0000

Cs7Cu6F19, as DFT relaxed it:
P21/c; a 11.371, b 6.199, c 15.715, α 90.0, β 98.0, γ 90.0
Cs 4e 0.947 0.509 0.654
Cs 4e 0.406 0.489 0.292
Cs 4e 0.843 0.495 0.936
Cs 2d 0.500 0.500 0.000
Cu 4e 0.328 0.496 0.512
Cu 4e 0.727 0.497 0.324
Cu 4e 0.770 0.007 0.656
F 4e 0.363 0.303 0.610
F 4e 0.725 0.776 0.576
F 4e 0.640 0.274 0.366
F 4e 0.289 0.788 0.930
F 2b 0.500 0.000 0.000
F 4e 0.617 0.497 0.191
F 4e 0.187 0.222 0.218
F 4e 0.814 0.297 0.257
F 4e 0.926 0.490 0.130
F 4e 0.167 0.502 0.541
Cs has 10 to 12 F at 2.94–3.49 Å; Cu has 4 or 5 F at 1.87–2.21 Å.

The relaxation of Cs7Cu6F19 on the coarser k-mesh, printed by the script:
step   energy/eV  volume/Å³  force/(eV/Å)  pressure/GPa  cycles
   1  -756.17869    1087.07        0.2537          0.05      23
   2  -756.19128    1108.95        0.2494        -0.658      19
   3  -756.30285   1092.636        0.1075         0.373      15
   4  -756.33884   1096.888        0.0314        -0.034      15

VASP's OSZICAR for Cs7Cu6F19, on the final 4×2×2 k-mesh:
       N       E                     dE             d eps       ncg     rms          rms(c)
DAV:   1     0.838942273501E+04    0.83894E+04   -0.25292E+05 16575   0.176E+03
DAV:   2     0.923840774782E+03   -0.74656E+04   -0.71251E+04 26145   0.750E+02
DAV:   3    -0.831009936009E+03   -0.17549E+04   -0.16991E+04 28380   0.312E+02
DAV:   4    -0.969768585360E+03   -0.13876E+03   -0.13626E+03 26565   0.137E+02
DAV:   5    -0.976121978328E+03   -0.63534E+01   -0.62831E+01 28065   0.245E+01
DAV:   6    -0.976462238147E+03   -0.34026E+00   -0.33858E+00 26550   0.622E+00    0.516E+01
DAV:   7    -0.767133262636E+03    0.20933E+03   -0.16915E+02 20550   0.481E+01    0.622E+01
DAV:   8    -0.764550333516E+03    0.25829E+01   -0.28588E+01 26505   0.164E+01    0.548E+01
DAV:   9    -0.758905726588E+03    0.56446E+01   -0.10515E+01 27045   0.144E+01    0.339E+01
DAV:  10    -0.756259607145E+03    0.26461E+01   -0.16651E+01 30045   0.174E+01    0.113E+01
DAV:  11    -0.756399150312E+03   -0.13954E+00   -0.26283E+00 22950   0.571E+00    0.471E+00
DAV:  12    -0.756348298354E+03    0.50852E-01   -0.52618E-01 25350   0.387E+00    0.233E+00
DAV:  13    -0.756365446764E+03   -0.17148E-01   -0.54092E-02 25725   0.127E+00    0.129E+00
DAV:  14    -0.756365298980E+03    0.14778E-03   -0.11732E-02 28125   0.757E-01    0.722E-01
DAV:  15    -0.756367690931E+03   -0.23920E-02   -0.92699E-03 28650   0.360E-01    0.398E-01
DAV:  16    -0.756369028285E+03   -0.13374E-02   -0.14952E-03 21735   0.220E-01    0.238E-01
DAV:  17    -0.756368940224E+03    0.88062E-04   -0.11626E-03 26460   0.172E-01    0.145E-01
DAV:  18    -0.756368884916E+03    0.55307E-04   -0.19888E-04 21615   0.740E-02    0.839E-02
DAV:  19    -0.756368957078E+03   -0.72161E-04   -0.10722E-04 18510   0.550E-02    0.467E-02
DAV:  20    -0.756368994195E+03   -0.37117E-04   -0.26096E-05 13350   0.302E-02    0.320E-02
DAV:  21    -0.756369001509E+03   -0.73143E-05   -0.15804E-05 11700   0.306E-02
   1 F= -.75636900E+03 E0= -.75636900E+03  d E =-.197256E-18  mag=    12.0000

Cs4Cu3F10, as DFT relaxed it:
C2/m; a 13.926, b 6.199, c 7.799, α 90.0, β 116.5, γ 90.0
Cs 4i 0.812 0.000 0.714
Cs 4i 0.964 0.500 0.212
Cu 2c 0.000 0.000 0.500
Cu 4i 0.803 0.000 0.186
F 8j 0.610 0.287 0.561
F 4i 0.565 0.500 0.832
F 4i 0.818 0.500 0.772
F 4e 0.750 0.750 0.000
Cs has 10 or 11 F at 2.97–3.40 Å; Cu has 4 or 6 F at 1.86–2.23 Å.

The relaxation of Cs4Cu3F10 on the coarser k-mesh, printed by the script:
step   energy/eV  volume/Å³  force/(eV/Å)  pressure/GPa  cycles
   1  -206.60053    307.285        0.1702        -0.752      34
   2  -206.61446    301.179        0.1807        -0.042      13
   3   -206.6309    300.797        0.0385         0.101      13
   4  -206.63145     301.22         0.007         0.028      15

VASP's OSZICAR for Cs4Cu3F10, on the final 4×4×4 k-mesh:
       N       E                     dE             d eps       ncg     rms          rms(c)
DAV:   1     0.218503253916E+04    0.21850E+04   -0.66488E+04  8832   0.172E+03
DAV:   2     0.197332924736E+03   -0.19877E+04   -0.19043E+04 14196   0.724E+02
DAV:   3    -0.237249921738E+03   -0.43458E+03   -0.42470E+03 14944   0.319E+02
DAV:   4    -0.263127352747E+03   -0.25877E+02   -0.25459E+02 14056   0.112E+02
DAV:   5    -0.264148498705E+03   -0.10211E+01   -0.10117E+01 14592   0.188E+01
DAV:   6    -0.264201574343E+03   -0.53076E-01   -0.52836E-01 14120   0.453E+00    0.268E+01
DAV:   7    -0.212355730123E+03    0.51846E+02   -0.12655E+02 12000   0.527E+01    0.396E+01
DAV:   8    -0.208592161626E+03    0.37636E+01   -0.10532E+01 11760   0.328E+01    0.306E+01
DAV:   9    -0.206936427489E+03    0.16557E+01   -0.44902E+00 16920   0.220E+01    0.230E+01
DAV:  10    -0.206606581395E+03    0.32985E+00   -0.84213E+00 15536   0.156E+01    0.209E+01
DAV:  11    -0.206279040648E+03    0.32754E+00   -0.83356E+00 15016   0.211E+01    0.110E+01
DAV:  12    -0.206793870957E+03   -0.51483E+00   -0.11080E+00 15328   0.779E+00    0.793E+00
DAV:  13    -0.206946358206E+03   -0.15249E+00   -0.54454E-01 15416   0.597E+00    0.706E+00
DAV:  14    -0.206821110512E+03    0.12525E+00   -0.23059E-01 12328   0.541E+00    0.463E+00
DAV:  15    -0.206733844943E+03    0.87266E-01   -0.32032E-01 14992   0.479E+00    0.308E+00
DAV:  16    -0.206737321944E+03   -0.34770E-02   -0.48448E-02 14464   0.216E+00    0.254E+00
DAV:  17    -0.206721425066E+03    0.15897E-01   -0.11058E-02 16328   0.117E+00    0.205E+00
DAV:  18    -0.206703023290E+03    0.18402E-01   -0.67871E-03 16416   0.118E+00    0.173E+00
DAV:  19    -0.206679304492E+03    0.23719E-01   -0.83043E-03 15376   0.175E+00    0.135E+00
DAV:  20    -0.206650489166E+03    0.28815E-01   -0.20982E-02 16408   0.264E+00    0.877E-01
DAV:  21    -0.206644547427E+03    0.59417E-02   -0.12809E-02 16488   0.120E+00    0.671E-01
DAV:  22    -0.206643127450E+03    0.14200E-02   -0.16410E-03 12384   0.356E-01    0.627E-01
DAV:  23    -0.206642572039E+03    0.55541E-03   -0.41284E-04 12596   0.140E-01    0.610E-01
DAV:  24    -0.206640001493E+03    0.25705E-02   -0.92554E-04 16000   0.643E-01    0.543E-01
DAV:  25    -0.206635027486E+03    0.49740E-02   -0.41722E-03 16504   0.143E+00    0.350E-01
DAV:  26    -0.206634141955E+03    0.88553E-03   -0.27684E-03 16296   0.447E-01    0.259E-01
DAV:  27    -0.206633104334E+03    0.10376E-02   -0.51807E-04 14104   0.582E-01    0.170E-01
DAV:  28    -0.206632421302E+03    0.68303E-03   -0.20086E-03 16568   0.795E-01    0.495E-02
DAV:  29    -0.206632488847E+03   -0.67545E-04   -0.12154E-03 16416   0.375E-01    0.411E-02
DAV:  30    -0.206632482527E+03    0.63200E-05   -0.23784E-04 10560   0.220E-01    0.211E-02
DAV:  31    -0.206632489005E+03   -0.64777E-05   -0.51456E-05  8888   0.595E-02    0.207E-02
DAV:  32    -0.206632488651E+03    0.35344E-06   -0.13730E-05  7280   0.412E-02
   1 F= -.20663249E+03 E0= -.20663249E+03  d E =-.798391E-19  mag=     2.9991

Cs2CuF4, as DFT relaxed it:
Cmce; a 13.938, b 6.158, c 6.155, α 90.0, β 90.0, γ 90.0
Cs 8d 0.354 0.000 0.000
Cu 4a 0.500 0.500 0.000
F 8d 0.138 0.000 0.000
F 8f 0.500 0.281 0.781
Cs has 9 F at 2.99–3.08 Å; Cu has 4 F at 1.91–1.92 Å.

The relaxation of Cs2CuF4 on the coarser k-mesh, printed by the script:
step   energy/eV  volume/Å³  force/(eV/Å)  pressure/GPa  cycles
   1  -184.82284    260.435        0.2357        -0.097      21
   2  -184.82968    265.678        0.2264        -0.807      18
   3  -184.85364    264.188        0.0891         0.214      13
   4  -184.85559    264.144        0.0123        -0.042      13

VASP's OSZICAR for Cs2CuF4, on the final 4×4×4 k-mesh:
       N       E                     dE             d eps       ncg     rms          rms(c)
DAV:   1     0.174227159561E+04    0.17423E+04   -0.54057E+04  6648   0.170E+03
DAV:   2     0.135506272562E+03   -0.16068E+04   -0.15362E+04 10140   0.675E+02
DAV:   3    -0.213041179724E+03   -0.34855E+03   -0.34020E+03 10376   0.314E+02
DAV:   4    -0.231819349079E+03   -0.18778E+02   -0.18498E+02 10152   0.101E+02
DAV:   5    -0.232526352914E+03   -0.70700E+00   -0.70176E+00 10488   0.170E+01
DAV:   6    -0.232560800610E+03   -0.34448E-01   -0.34323E-01 10272   0.388E+00    0.229E+01
DAV:   7    -0.187735645428E+03    0.44825E+02   -0.30685E+01  7800   0.403E+01    0.269E+01
DAV:   8    -0.186239149727E+03    0.14965E+01   -0.72417E+00 10176   0.192E+01    0.217E+01
DAV:   9    -0.184993141467E+03    0.12460E+01   -0.37760E+00 11056   0.164E+01    0.115E+01
DAV:  10    -0.184997382376E+03   -0.42409E-02   -0.39419E+00 11472   0.154E+01    0.451E+00
DAV:  11    -0.184847504419E+03    0.14988E+00   -0.10263E+00 10776   0.104E+01    0.156E+00
DAV:  12    -0.184846600936E+03    0.90348E-03   -0.11146E-01 10240   0.260E+00    0.698E-01
DAV:  13    -0.184847849361E+03   -0.12484E-02   -0.73046E-03 10072   0.691E-01    0.492E-01
DAV:  14    -0.184849529283E+03   -0.16799E-02   -0.45330E-03  9656   0.641E-01    0.211E-01
DAV:  15    -0.184849803592E+03   -0.27431E-03   -0.65634E-04 10920   0.183E-01    0.112E-01
DAV:  16    -0.184849808696E+03   -0.51042E-05   -0.25545E-04  9440   0.155E-01    0.668E-02
DAV:  17    -0.184849797605E+03    0.11091E-04   -0.66569E-05  9360   0.652E-02    0.186E-02
DAV:  18    -0.184849790983E+03    0.66217E-05   -0.81540E-06  6064   0.348E-02    0.109E-02
DAV:  19    -0.184849787915E+03    0.30686E-05   -0.32388E-06  4592   0.160E-02
   1 F= -.18484979E+03 E0= -.18484979E+03  d E =-.272287E-11  mag=     2.0000

Zn2CuF6, as DFT relaxed it:
P42/mnm; a 4.598, b 4.598, c 9.587, α 90.0, β 90.0, γ 90.0
Zn 4e 0.500 0.500 0.333
Cu 2b 0.500 0.500 0.000
F 8j 0.699 0.699 0.168
F 4g 0.706 0.706 0.500
Zn has 6 F at 1.96–2.09 Å; Cu has 6 F at 1.91–2.07 Å.

The relaxation of Zn2CuF6 on the coarser k-mesh, printed by the script:
step   energy/eV  volume/Å³  force/(eV/Å)  pressure/GPa  cycles
   1  -130.78951    203.616        0.5235         -0.26      22
   2  -130.85052    202.381        0.1451         0.367      17
   3  -130.86331    202.962        0.0052        -0.216      15
   4  -130.86356    202.641        0.0043        -0.001      15

VASP's OSZICAR for Zn2CuF6, on the final 5×5×3 k-mesh:
       N       E                     dE             d eps       ncg     rms          rms(c)
DAV:   1     0.355289601782E+04    0.35529E+04   -0.67505E+04  6836   0.411E+03
DAV:   2     0.113690118602E+04   -0.24160E+04   -0.21283E+04  5672   0.143E+03
DAV:   3     0.102749383452E+03   -0.10342E+04   -0.96219E+03  6488   0.628E+02
DAV:   4    -0.158327539069E+03   -0.26108E+03   -0.24999E+03  7472   0.370E+02
DAV:   5    -0.183503606326E+03   -0.25176E+02   -0.24635E+02  7984   0.149E+02
DAV:   6    -0.185319111530E+03   -0.18155E+01   -0.18063E+01  8696   0.406E+01    0.223E+01
DAV:   7    -0.133106759103E+03    0.52212E+02   -0.39677E+01  7280   0.708E+01    0.289E+01
DAV:   8    -0.132398383630E+03    0.70838E+00   -0.60443E+00  8328   0.168E+01    0.230E+01
DAV:   9    -0.130926444801E+03    0.14719E+01   -0.42342E+00  9096   0.245E+01    0.129E+01
DAV:  10    -0.130857619603E+03    0.68825E-01   -0.13994E+00  9360   0.147E+01    0.763E+00
DAV:  11    -0.130852149512E+03    0.54701E-02   -0.26775E-01  7256   0.725E+00    0.272E+00
DAV:  12    -0.130861282690E+03   -0.91332E-02   -0.75549E-02  8720   0.396E+00    0.104E+00
DAV:  13    -0.130862690399E+03   -0.14077E-02   -0.12469E-02  7856   0.201E+00    0.900E-01
DAV:  14    -0.130863561338E+03   -0.87094E-03   -0.40498E-03  8864   0.124E+00    0.567E-01
DAV:  15    -0.130863713987E+03   -0.15265E-03   -0.15400E-03  9128   0.773E-01    0.209E-01
DAV:  16    -0.130863734732E+03   -0.20745E-04   -0.72772E-04  7680   0.299E-01    0.102E-01
DAV:  17    -0.130863728639E+03    0.60926E-05   -0.91145E-05  6544   0.147E-01    0.368E-02
DAV:  18    -0.130863725012E+03    0.36270E-05   -0.19512E-05  4648   0.575E-02
   1 F= -.13086373E+03 E0= -.13086373E+03  d E =-.440750E-28  mag=     2.0000

CuF2, as DFT relaxed it:
P21/c; a 3.306, b 4.478, c 5.283, α 90.0, β 120.7, γ 90.0
Cu 2b 0.500 0.500 0.500
F 4e 0.758 0.192 0.787
Cu has 4 F at 1.90–1.93 Å.

The relaxation of CuF2 on the coarser k-mesh, printed by the script:
step  energy/eV  volume/Å³  force/(eV/Å)  pressure/GPa  cycles
   1  -43.34685     67.234        0.2234          1.39      20
   2  -43.37986     67.109        0.1271        -0.209      15
   3  -43.38582     67.574        0.0272        -0.002      15
   4  -43.38629     67.483        0.0066        -0.227      12
   5  -43.38636     67.249        0.0094         0.056      14

VASP's OSZICAR for CuF2, on the final 7×5×5 k-mesh:
       N       E                     dE             d eps       ncg     rms          rms(c)
DAV:   1     0.789206848694E+03    0.78921E+03   -0.28668E+04  8640   0.163E+03
DAV:   2     0.250674742733E+02   -0.76414E+03   -0.66896E+03  9392   0.734E+02
DAV:   3    -0.624464872243E+02   -0.87514E+02   -0.84669E+02 12880   0.267E+02
DAV:   4    -0.649398174443E+02   -0.24933E+01   -0.24819E+01 12776   0.555E+01
DAV:   5    -0.650005919769E+02   -0.60775E-01   -0.60761E-01 12488   0.865E+00
DAV:   6    -0.650025441509E+02   -0.19522E-02   -0.19521E-02 12792   0.143E+00    0.185E+01
DAV:   7    -0.441978174523E+02    0.20805E+02   -0.17092E+01  9712   0.537E+01    0.237E+01
DAV:   8    -0.437155192292E+02    0.48230E+00   -0.21420E+00 14704   0.167E+01    0.193E+01
DAV:   9    -0.433899208257E+02    0.32560E+00   -0.10276E+00 16088   0.146E+01    0.979E+00
DAV:  10    -0.434060002900E+02   -0.16079E-01   -0.41960E-01 12672   0.731E+00    0.217E+00
DAV:  11    -0.433883884127E+02    0.17612E-01   -0.71235E-02 10776   0.519E+00    0.132E+00
DAV:  12    -0.433845757473E+02    0.38127E-02   -0.28968E-02 13216   0.186E+00    0.408E-01
DAV:  13    -0.433855505168E+02   -0.97477E-03   -0.16391E-03 11456   0.642E-01    0.148E-01
DAV:  14    -0.433858019825E+02   -0.25147E-03   -0.37164E-04 12904   0.273E-01    0.870E-02
DAV:  15    -0.433858600964E+02   -0.58114E-04   -0.77813E-05 13224   0.142E-01    0.624E-02
DAV:  16    -0.433859218024E+02   -0.61706E-04   -0.89187E-05 10552   0.120E-01    0.440E-02
DAV:  17    -0.433859339440E+02   -0.12142E-04   -0.18609E-05 10152   0.786E-02    0.162E-02
DAV:  18    -0.433859285237E+02    0.54203E-05   -0.29069E-06  7352   0.430E-02    0.959E-03
DAV:  19    -0.433859306241E+02   -0.21004E-05   -0.10280E-06  5328   0.144E-02    0.490E-03
DAV:  20    -0.433859304809E+02    0.14325E-06   -0.34066E-07  5152   0.116E-02
   1 F= -.43385930E+02 E0= -.43385930E+02  d E =-.108043E-22  mag=     2.0000

Cs7Zn4F15, as DFT relaxed it:
P21/c; a 7.823, b 10.833, c 11.503, α 90.0, β 93.2, γ 90.0
Cs 4e 0.997 0.680 0.527
Cs 4e 0.338 0.345 0.195
Cs 4e 0.832 0.996 0.668
Cs 2b 0.500 0.000 0.000
Zn 4e 0.762 0.171 0.228
Zn 4e 0.574 0.337 0.930
F 4e 0.165 0.523 0.354
F 4e 0.672 0.189 0.835
F 4e 0.189 0.591 0.101
F 4e 0.651 0.763 0.558
F 4e 0.479 0.601 0.241
F 4e 0.989 0.252 0.725
F 4e 0.667 0.261 0.082
F 2d 0.500 0.000 0.500
Cs has 8 or 10 F at 2.89–3.28 Å; Zn has 6 F at 1.95–2.16 Å.

The relaxation of Cs7Zn4F15 on the coarser k-mesh, printed by the script:
step   energy/eV  volume/Å³  force/(eV/Å)  pressure/GPa  cycles
   1  -669.23522   1012.494        0.1749        -1.304      11
   2  -669.37358     992.37        0.1784        -0.624      16
   3  -669.45225    970.533        0.0221          0.12      14
   4   -669.4537    973.202        0.0186         0.002      15

VASP's OSZICAR for Cs7Zn4F15, on the final 3×2×2 k-mesh:
       N       E                     dE             d eps       ncg     rms          rms(c)
DAV:   1    -0.669569213408E+03   -0.66957E+03   -0.10554E+01  7020   0.191E+01    0.435E+00
DAV:   2    -0.669510371962E+03    0.58841E-01   -0.81163E-01  7410   0.146E+01    0.376E+00
DAV:   3    -0.669501460414E+03    0.89115E-02   -0.82918E-02  8715   0.227E+00    0.296E+00
DAV:   4    -0.669493908175E+03    0.75522E-02   -0.21889E-02  8295   0.857E-01    0.303E-01
DAV:   5    -0.669493968310E+03   -0.60135E-04   -0.57229E-03  7845   0.466E-01    0.741E-02
DAV:   6    -0.669493898656E+03    0.69654E-04   -0.67486E-04  8700   0.164E-01    0.376E-02
DAV:   7    -0.669493870406E+03    0.28250E-04   -0.63180E-05  4980   0.136E-01    0.186E-02
DAV:   8    -0.669493800035E+03    0.70371E-04   -0.26878E-05  3945   0.733E-02    0.780E-03
DAV:   9    -0.669493774030E+03    0.26006E-04   -0.14509E-05  3405   0.700E-02    0.322E-03
DAV:  10    -0.669493770107E+03    0.39224E-05   -0.75122E-06  3360   0.373E-02
   1 F= -.66949377E+03 E0= -.66949377E+03  d E =-.322116E-12
